# Phonons of GaPO4 in DFT: CrGaPRu3O9

Calculated with VASP (r²SCAN+rVV10) and phonopy.

## The displacements

| Run | Atom | Displacement (Å) | Energy above the undisplaced cell (meV) | Restoring force over displacement (eV/Å²) | Electronic steps |
| --- | --- | --- | --- | --- | --- |
| 1 | O 1 | 0.0100 −0.0173 0.0000 | 3.73 | 15.626 | 28 |
| 2 | O 1 | −0.0100 −0.0173 0.0000 | 10.07 | 47.074 | 19 |
| 3 | O 1 | 0.0000 0.0000 −0.0200 | 4.65 | 19.657 | 16 |
| 4 | O 25 | 0.0100 −0.0173 0.0000 | 4.79 | 19.828 | 35 |
| 5 | O 25 | −0.0100 −0.0173 0.0000 | 3.31 | 11.778 | 19 |
| 6 | O 25 | 0.0000 0.0000 −0.0200 | 7.18 | 29.746 | 13 |
| 7 | P 49 | −0.0100 −0.0173 0.0000 | 13.61 | 62.337 | 55 |
| 8 | P 49 | 0.0000 0.0000 −0.0200 | 13.99 | 66.084 | 22 |
| 9 | Ga 61 | −0.0100 −0.0173 0.0000 | 5.55 | 23.921 | 28 |
| 10 | Ga 61 | 0.0000 0.0000 −0.0200 | 6.42 | 26.914 | 21 |
| 11 | O 1 | −0.0100 0.0173 0.0000 | 3.92 | 15.751 | 24 |
| 12 | O 1 | 0.0100 0.0173 0.0000 | 9.66 | 42.667 | 20 |
| 13 | O 1 | 0.0000 0.0000 0.0200 | 5.00 | 18.751 | 23 |
| 14 | O 25 | −0.0100 0.0173 0.0000 | 5.04 | 20.558 | 27 |
| 15 | O 25 | 0.0100 0.0173 0.0000 | 3.19 | 11.876 | 36 |
| 16 | O 25 | 0.0000 0.0000 0.0200 | 7.33 | 31.992 | 24 |
| 17 | P 49 | 0.0100 0.0173 0.0000 | 13.99 | 66.833 | 40 |
| 18 | Ga 61 | 0.0100 0.0173 0.0000 | 5.83 | 24.467 | 26 |
| 19 | P 49 | 0.0000 0.0000 0.0200 | 14.11 | 66.125 | 28 |
| 20 | Ga 61 | 0.0000 0.0000 0.0200 | 6.44 | 26.936 | 22 |

## The run that the report quotes

```
DAV:  22    -0.682671697650E+03   -0.80315E-04   -0.15722E-05   672   0.289E-02    0.117E-01
DAV:  23    -0.682671832944E+03   -0.13529E-03   -0.58349E-06   600   0.210E-02    0.743E-02
DAV:  24    -0.682671931023E+03   -0.98080E-04   -0.35040E-06   552   0.129E-02    0.425E-02
DAV:  25    -0.682672002107E+03   -0.71083E-04   -0.17799E-06   536   0.810E-03    0.188E-02
DAV:  26    -0.682672045437E+03   -0.43330E-04   -0.87265E-07   528   0.673E-03    0.596E-03
DAV:  27    -0.682672076874E+03   -0.31437E-04   -0.73327E-07   520   0.483E-03    0.290E-03
DAV:  28    -0.682672077926E+03   -0.10517E-05   -0.12158E-06   488   0.518E-03
   1 F= -.68267208E+03 E0= -.68267208E+03  d E =-.152286E-21
```

```
  FREE ENERGIE OF THE ION-ELECTRON SYSTEM (eV)
  ---------------------------------------------------
  free  energy   TOTEN  =      -682.67207793 eV

  energy  without entropy=     -682.67207793  energy(sigma->0) =     -682.67207793
 POSITION                                       TOTAL-FORCE (eV/Angst)
 -----------------------------------------------------------------------------------
     -1.27644     -7.21410     -7.74718        -0.007339      0.006119     -0.026444
      3.56615     -7.21410     -7.74718        -0.011803      0.002453     -0.032961
      1.14486    -11.40790     -7.74718        -0.007538      0.011087     -0.026620
      1.14486     -3.02030     -7.74718        -0.010844      0.005744     -0.022791
     -2.79936     -5.88598     -4.06959         0.032663     -0.003648      0.002917
      2.04322     -5.88598     -4.06959         0.153591     -0.031553      0.141050
     -0.37807    -10.07978     -4.06959         0.011773     -0.010135     -0.007312
     -0.37807     -1.69218     -4.06959         0.004022     -0.011479     -0.009479
     -3.18808     -7.86893     -0.39198         0.002210      0.010727     -0.020429
      1.65450     -7.86893     -0.39198         0.023632      0.002479     -0.038291
     -0.76679    -12.06274     -0.39198         0.009858     -0.000975     -0.024026
     -0.76679     -3.67513     -0.39198         0.007408      0.010955     -0.020818
     -0.76679    -13.10008     -3.28561         0.064035      0.132864      0.173507
     -0.76679     -4.71248     -3.28561         0.012147     -0.000641      0.028946
     -3.18808     -8.90628     -3.28561         0.007110     -0.006746      0.026585
      1.65450     -8.90628     -3.28561         0.028185      0.014096      0.038955
      1.14486    -13.75491     -6.96321        -0.007428      0.014063     -0.002286
      1.14486     -5.36731     -6.96321        -0.017188      0.003825      0.011963
     -1.27644     -9.56111     -6.96321        -0.008081     -0.004620      0.015353
      3.56615     -9.56111     -6.96321        -0.010921     -0.008677      0.015671
     -0.37807    -15.08303    -10.64081         0.002495      0.009563      0.003175
     -0.37807     -6.69543    -10.64081         0.012176      0.009127      0.009528
     -2.79936    -10.88923    -10.64081         0.005790      0.008743      0.013436
      2.04322    -10.88923    -10.64081         0.007858      0.011702      0.009893
     -0.59943    -15.07264     -4.88618        -0.182685      0.161411      0.422411
     -0.59943     -6.68503     -4.88618         0.007204     -0.000275     -0.003421
     -3.02072    -10.87883     -4.88618         0.009326      0.002253     -0.000832
      1.82186    -10.87883     -4.88618         0.006743      0.004175      0.003077
      1.24653    -13.95182     -1.20859        -0.015219      0.010984     -0.018998
      1.24653     -5.56421     -1.20859         0.007308      0.003677     -0.010477
     -1.17476     -9.75802     -1.20859        -0.003662      0.007771     -0.007831
      3.66783     -9.75802     -1.20859        -0.006066      0.031157     -0.024934
     -0.64711    -12.91357     -8.56378        -0.010940     -0.010468     -0.020285
     -0.64711     -4.52597     -8.56378        -0.008853     -0.009949     -0.015168
     -3.06840     -8.71977     -8.56378        -0.008135     -0.012748     -0.017693
      1.77419     -8.71977     -8.56378        -0.010386     -0.013484     -0.019627
     -3.06840     -8.05544     -6.14661         0.012238     -0.002401     -0.009231
      1.77419     -8.05544     -6.14661        -0.009839     -0.000151     -0.003280
     -0.64711    -12.24924     -6.14661        -0.005212      0.023011      0.005506
     -0.64711     -3.86164     -6.14661        -0.007064      0.011752      0.007932
     -3.02072     -5.89638     -9.82421         0.005379     -0.001242     -0.003744
      1.82186     -5.89638     -9.82421         0.007665     -0.003055     -0.004324
     -0.59943    -10.09018     -9.82421         0.009170     -0.001676      0.000861
     -0.59943     -1.70257     -9.82421         0.007202      0.000442     -0.001621
     -1.17476     -7.01720     -2.46902        -0.003314     -0.016067      0.019559
      3.66783     -7.01720     -2.46902         0.044596     -0.300241      0.482182
      1.24653    -11.21100     -2.46902        -0.006699     -0.013239      0.012906
      1.24653     -2.82339     -2.46902        -0.003764     -0.012914      0.015628
      3.51283     -6.08440     -3.65759        -0.063478      0.022427     -1.322498
     -1.32976     -6.08440     -3.67760        -0.017994      0.011604     -0.022553
      1.09154     -1.89060     -3.67760        -0.005970      0.009459     -0.017598
      1.09153    -10.27820     -3.67760        -0.010055     -0.002166     -0.022435
     -2.18307     -8.38761     -7.35520         0.001162      0.003671      0.023024
      2.65951     -8.38761     -7.35520         0.014569      0.013617      0.026066
      0.23822    -12.58141     -7.35520         0.015099     -0.020521      0.025909
      0.23822     -4.19380     -7.35520         0.017227     -0.008247      0.010206
     -3.75105     -6.49701      0.00000         0.008402     -0.013227      0.025847
      1.09154     -6.49701      0.00000        -0.021371      0.004244      0.025925
     -1.32976    -10.69081      0.00000        -0.009583      0.000208      0.009942
     -1.32976     -2.30321      0.00000        -0.007143     -0.019662      0.022636
      3.51733     -6.09220     -9.19400         0.007185     -0.008522      0.027818
     -1.32526     -6.09220     -9.19400         0.005375     -0.009157      0.015873
      1.09604     -1.89839     -9.19400         0.008259     -0.007901      0.012221
      1.09604    -10.28600     -9.19400         0.005728     -0.009802      0.015868
     -2.19208     -8.38761     -1.83880        -0.005389      0.000719     -0.009098
      2.65051     -8.38761     -1.83880        -0.061401     -0.079461      0.038461
      0.22922    -12.58141     -1.83880         0.018304      0.042017      0.024604
      0.22922     -4.19380     -1.83880        -0.018615      0.002911     -0.015794
     -3.74655     -6.48921     -5.51640        -0.087617      0.004967      0.038019
      1.09604     -6.48921     -5.51640         0.055642      0.013566      0.024600
     -1.32526    -10.68302     -5.51640         0.004026      0.001500     -0.015872
     -1.32526     -2.29541     -5.51640         0.008834      0.013961     -0.009286
 -----------------------------------------------------------------------------------
    total drift:                                0.002302     -0.000285     -0.000096
```

## Frequencies at the wave vectors that the supercell holds, in THz

(0.000, 0.500, 0.000): 1.87 2.16 2.30 2.93 3.05 3.43 3.85 3.86 4.14 4.63 4.91 4.97 5.29 5.48 5.93 5.96 6.42 6.74 9.07 9.44 9.51 10.72 10.87 11.28 12.20 12.26 12.43 12.92 12.95 13.02 14.19 14.43 14.85 18.01 18.02 18.49 19.26 19.91 20.15 20.19 20.39 20.76 31.13 31.18 31.27 31.62 31.62 31.80 32.03 32.12 32.35 34.19 34.94 35.33
